# Inelastic neutron scattering: MnV3Pd2F21, polymorph S237

The nominal charges in MnV3Pd2F21 are Mn +2, V +5, Pd +2 and F -1.

Inelastic neutron scattering of polymorph S237: peaks of a powder's coherent one-phonon spectrum at 20 K, from the learned potential's phonons, averaged over Q from 2 to 10 1/Å
A peak is a bin, 1.30 meV wide, that stands over three combined standard errors above the dip between it and any higher one. The search starts after the first bin that lies wholly above 0.1 THz, and at most the ten highest are listed.
| Energy (meV) | THz | S (fm² per meV and atom) | Standard error of S over ten batches of directions |
| --- | --- | --- | --- |
| 3.2 | 0.79 | 0.2889 | ±0.0062 |
| 11.0 | 2.67 | 0.1427 | ±0.0015 |
| 16.2 | 3.93 | 0.0943 | ±0.0015 |
| 27.9 | 6.76 | 0.0516 | ±0.0008 |
| 34.4 | 8.33 | 0.0446 | ±0.0002 |
| 37.0 | 8.96 | 0.0634 | ±0.0006 |
| 40.9 | 9.90 | 0.0514 | ±0.0005 |
| 48.7 | 11.78 | 0.0198 | ±0.0004 |
| 55.2 | 13.35 | 0.0145 | ±0.0004 |
| 63.0 | 15.24 | 0.0217 | ±0.0004 |

Limits and warnings
The bars cover the sampling alone. Incoherent scattering, absorption, scattering by several phonons and the modes' widths are left out, as is which Q and E an instrument can reach.
In S237 55% of the rms force at 600 K isn't harmonic, so its values at that temperature and above are rough.
For F in S237 42% of the rms force isn't harmonic at 300 K, so that element's motion is rough from there.
No separate long-range electric term is added to the phonons, so the splitting of longitudinal from transverse optical modes is missing at Γ and rough near it.
The potential has no spins, and magnetic scattering is left out.

Wall time and hardware
The phonons, the pair distributions and the neutron spectra together, in the learned potential, for S237 (54 atoms in the cell): 105 s on one H100 and 20 CPU cores, both shared with up to five other calculations.
